# Inelastic neutron scattering: Sm4Au3Br11, polymorph S1

The nominal charges in Sm4Au3Br11 are Sm +2, Au +1 and Br -1.

Inelastic neutron scattering of polymorph S1: peaks of a powder's coherent one-phonon spectrum at 20 K, from the learned potential's phonons, averaged over Q from 2 to 10 1/Å
A peak is a bin, 0.32 meV wide, that stands over three combined standard errors above the dip between it and any higher one. The search starts after the first bin that lies wholly above 0.1 THz, and at most the ten highest are listed.
| Energy (meV) | THz | S (fm² per meV and atom) | Standard error of S over ten batches of directions |
| --- | --- | --- | --- |
| 2.4 | 0.58 | 0.4225 | ±0.0044 |
| 6.5 | 1.58 | 0.1639 | ±0.0036 |
| 8.1 | 1.96 | 0.1649 | ±0.0037 |
| 8.8 | 2.12 | 0.1817 | ±0.0039 |
| 10.0 | 2.42 | 0.2511 | ±0.0037 |
| 11.3 | 2.73 | 0.2057 | ±0.0029 |
| 13.8 | 3.35 | 0.1879 | ±0.0034 |
| 16.1 | 3.89 | 0.2311 | ±0.0053 |
| 19.9 | 4.81 | 0.0888 | ±0.0024 |
| 20.9 | 5.04 | 0.0809 | ±0.0014 |

Limits and warnings
The bars cover the sampling alone. Incoherent scattering, absorption, scattering by several phonons and the modes' widths are left out, as is which Q and E an instrument can reach.
In S1 41% of the rms force at 600 K isn't harmonic, so its values at that temperature and above are rough.
No separate long-range electric term is added to the phonons, so the splitting of longitudinal from transverse optical modes is missing at Γ and rough near it.
Neutrons are strongly absorbed by natural Sm, and that absorption is left out.
The potential has no spins, and magnetic scattering is left out.
The scattering length of Sm is complex and depends on energy, and one real number is used for it.

Wall time and hardware
The phonons, the pair distributions and the neutron spectra together, in the learned potential, for S1 (36 atoms in the cell): 32 s on one H100 and 20 CPU cores, both shared with up to five other calculations.
